# Phonons of Nb3Pt in DFT: SrNb5Pt3

Calculated with VASP (r²SCAN+rVV10) and phonopy.

## The displacements

| Run | Atom | Displacement (Å) | Energy above the undisplaced cell (meV) | Restoring force over displacement (eV/Å²) | Electronic steps |
| --- | --- | --- | --- | --- | --- |
| 1 | Nb 1 | 0.0141 0.0141 0.0000 | 2.08 | 10.378 | 26 |
| 2 | Pt 49 | 0.0200 0.0000 0.0000 | 1.50 | 7.753 | 23 |
| 3 | Nb 1 | −0.0141 −0.0141 0.0000 | 2.10 | 10.352 | 25 |
| 4 | Pt 49 | −0.0200 0.0000 0.0000 | 1.50 | 7.753 | 36 |

## The run that the report quotes

```
DAV:  19    -0.209098277847E+04    0.18067E-04   -0.20714E-04 15928   0.417E-02    0.112E-01
DAV:  20    -0.209098276540E+04    0.13074E-04   -0.59981E-05 15040   0.266E-02    0.741E-02
DAV:  21    -0.209098276867E+04   -0.32728E-05   -0.18886E-05 11400   0.115E-02    0.762E-02
DAV:  22    -0.209098276526E+04    0.34058E-05   -0.35265E-06  6872   0.730E-03    0.706E-02
DAV:  23    -0.209098275883E+04    0.64390E-05   -0.25550E-06  6312   0.752E-03    0.446E-02
DAV:  24    -0.209098275392E+04    0.49045E-05   -0.78515E-06  9368   0.733E-03    0.236E-02
DAV:  25    -0.209098275260E+04    0.13250E-05   -0.15484E-06  6048   0.504E-03
   1 F= -.20909828E+04 E0= -.20907580E+04  d E =-.449545E+00
```

```
  FREE ENERGIE OF THE ION-ELECTRON SYSTEM (eV)
  ---------------------------------------------------
  free  energy   TOTEN  =     -2090.98275260 eV

  energy  without entropy=    -2090.53320800  energy(sigma->0) =    -2090.75798030
 POSITION                                       TOTAL-FORCE (eV/Angst)
 -----------------------------------------------------------------------------------
      1.27521      5.14325      2.57870         0.190170      0.102616     -0.000000
      6.44674      5.15740      2.57870         0.020513      0.001162     -0.000000
      1.28935      0.00000      2.57870        -0.003300      0.000295     -0.000000
      6.44674      0.00000      2.57870        -0.001811     -0.005042     -0.000000
      1.28935      5.15740      7.73609        -0.003522     -0.005205     -0.000000
      6.44674      5.15740      7.73609        -0.001961     -0.001447     -0.000000
      1.28935      0.00000      7.73609         0.000801     -0.006053     -0.000000
      6.44674      0.00000      7.73609         0.001636      0.000847     -0.000000
      3.86805      5.15740      2.57870        -0.074688      0.001445     -0.000000
      9.02544      5.15740      2.57870        -0.077575      0.007795     -0.000000
      3.86805      0.00000      2.57870         0.000858     -0.003003     -0.000000
      9.02544      0.00000      2.57870         0.002168     -0.005611     -0.000000
      3.86805      5.15740      7.73609         0.003002      0.003770     -0.000000
      9.02544      5.15740      7.73609         0.000090      0.000011     -0.000000
      3.86805      0.00000      7.73609        -0.000483      0.001281     -0.000000
      9.02544      0.00000      7.73609        -0.001150      0.000045     -0.000000
      0.00000      2.57870      1.28935        -0.008320     -0.017360     -0.007321
      5.15740      2.57870      1.28935        -0.003887      0.003516      0.004162
      0.00000      7.73609      1.28935         0.008245     -0.006287      0.003313
      5.15740      7.73609      1.28935         0.000480     -0.002979      0.001118
      0.00000      2.57870      6.44674        -0.003615      0.001838      0.005963
      5.15740      2.57870      6.44674         0.000666      0.000867      0.001741
      0.00000      7.73609      6.44674         0.000225     -0.001660     -0.000490
      5.15740      7.73609      6.44674         0.000712     -0.002391     -0.000768
      0.00000      2.57870      3.86805        -0.008320     -0.017360      0.007321
      5.15740      2.57870      3.86805        -0.003887      0.003516     -0.004162
      0.00000      7.73609      3.86805         0.008245     -0.006287     -0.003313
      5.15740      7.73609      3.86805         0.000480     -0.002979     -0.001118
      0.00000      2.57870      9.02544        -0.003615      0.001838     -0.005963
      5.15740      2.57870      9.02544         0.000666      0.000867     -0.001741
      0.00000      7.73609      9.02544         0.000225     -0.001660      0.000490
      5.15740      7.73609      9.02544         0.000712     -0.002391      0.000768
      2.57870      3.86805      0.00000         0.008401      0.003102     -0.003018
      7.73609      3.86805      0.00000        -0.000245     -0.003634     -0.005363
      2.57870      9.02544      0.00000         0.000543     -0.004498     -0.003917
      7.73609      9.02544      0.00000         0.000604     -0.000284     -0.001307
      2.57870      3.86805      5.15740         0.008401      0.003102      0.003018
      7.73609      3.86805      5.15740        -0.000245     -0.003634      0.005363
      2.57870      9.02544      5.15740         0.000543     -0.004498      0.003917
      7.73609      9.02544      5.15740         0.000604     -0.000284      0.001307
      2.57870      1.28935      0.00000        -0.003300      0.000447      0.000592
      7.73609      1.28935      0.00000        -0.000170      0.000623     -0.001356
      2.57870      6.44674      0.00000        -0.007447     -0.002053      0.012754
      7.73609      6.44674      0.00000        -0.003791      0.000950     -0.001667
      2.57870      1.28935      5.15740        -0.003300      0.000447     -0.000592
      7.73609      1.28935      5.15740        -0.000170      0.000623      0.001356
      2.57870      6.44674      5.15740        -0.007447     -0.002053     -0.012754
      7.73609      6.44674      5.15740        -0.003791      0.000950      0.001667
      0.00000      5.15740      0.00000        -0.004103      0.009928     -0.004870
      5.15740      5.15740      0.00000        -0.002723      0.000571      0.003219
      0.00000      0.00000      0.00000        -0.001332     -0.002150     -0.001142
      5.15740      0.00000      0.00000        -0.000341      0.000882      0.000949
      0.00000      5.15740      5.15740        -0.004103      0.009928      0.004870
      5.15740      5.15740      5.15740        -0.002723      0.000571     -0.003219
      0.00000      0.00000      5.15740        -0.001332     -0.002150      0.001142
      5.15740      0.00000      5.15740        -0.000341      0.000882     -0.000949
      2.57870      2.57870      2.57870         0.021452     -0.023286     -0.000000
      7.73609      2.57870      2.57870        -0.000042     -0.001787     -0.000000
      2.57870      7.73609      2.57870        -0.028229     -0.029343     -0.000000
      7.73609      7.73609      2.57870        -0.005670      0.006280     -0.000000
      2.57870      2.57870      7.73609        -0.001625      0.001210     -0.000000
      7.73609      2.57870      7.73609         0.000786     -0.001718     -0.000000
      2.57870      7.73609      7.73609        -0.000923     -0.002453     -0.000000
      7.73609      7.73609      7.73609        -0.001696     -0.000667     -0.000000
 -----------------------------------------------------------------------------------
    total drift:                               -0.001002      0.001516      0.000000
```

## Frequencies at the wave vectors that the supercell holds, in THz

(0.500, 0.000, 0.000): 0.89 0.89 1.63 1.63 2.93 2.93 2.94 2.94 3.36 3.36 3.72 3.72 4.62 4.62 4.98 4.98 5.02 5.02 5.56 5.56 6.23 6.23 8.18 8.18

(0.500, 0.500, 0.000): 1.14 1.27 1.27 2.62 3.16 3.25 3.48 3.51 3.51 3.70 3.70 3.71 4.14 4.74 4.74 5.20 5.47 5.72 5.86 5.86 6.08 6.08 6.09 8.48

(0.500, 0.500, 0.500): 2.07 2.07 2.07 2.07 2.07 2.07 3.48 3.48 3.48 3.48 4.53 4.53 4.53 4.53 4.53 4.53 4.61 4.61 6.01 6.01 6.01 6.01 6.01 6.01

Further known sources of error: the electrons' incomplete convergence.
